# A pull to the peak of the stress for S1: Ce3Tl2Zn2O9

Its self-consistent runs, the preliminary ones and those for corrections included. Energies and band edges depend on the program, functional, cutoff and k-points. A gap that is reported also takes in k-points off these meshes
| Program | Functional | Cutoff (eV) | Cell | Å³/atom | k-points | Energy (eV) | Band edges on its mesh (eV) | Pressure (GPa) | Largest force (eV/Å) |
| --- | --- | --- | --- | --- | --- | --- | --- | --- | --- |
| Our DFT code | r2scan+rvv10 | 500 | Tl8Ce12Zn8O36 | 15.071 | 14 | −217817.73056 | 9.5489 10.4576 | 0.013 | 0.0086 |
| Our DFT code | r2scan+rvv10 | 500 | Tl8Ce12Zn8O36 | 15.071 | 36 | −217817.73058 | 9.5489 10.4576 | 0.013 | 0.0086 |
| Our DFT code | r2scan+rvv10 | 500 | Tl8Ce12Zn8O36 | 15.071 | 26 | −217817.73056 | 9.5235 10.4576 | 0.013 | 0.0086 |
| Our DFT code | r2scan+rvv10 | 500 | Tl8Ce12Zn8O36 | 15.136 | 21 | −217817.70222 | 9.4132 10.4052 | −0.110 | 0.0016 |
| Our DFT code | r2scan+rvv10 | 500 | Tl8Ce12Zn8O36 | 15.288 | 21 | −217817.66969 | 9.2521 10.2294 | −1.111 | 0.0018 |
| Our DFT code | r2scan+rvv10 | 500 | Tl8Ce12Zn8O36 | 15.288 | 21 | −217817.66553 | 9.2404 10.2297 | −1.126 | 0.0019 |
| Our DFT code | r2scan+rvv10 | 500 | Tl8Ce12Zn8O36 | 15.136 | 21 | −217817.66032 | 9.4021 10.4128 | −0.164 | 0.0011 |
| Our DFT code | r2scan+rvv10 | 500 | Tl8Ce12Zn8O36 | 15.136 | 21 | −217817.68574 | 9.3954 10.4094 | −0.080 | 0.0008 |
| Our DFT code | r2scan+rvv10 | 500 | Tl8Ce12Zn8O36 | 15.136 | 21 | −217817.67646 | 9.4288 10.4161 | −0.136 | 0.0010 |
| Our DFT code | r2scan+rvv10 | 500 | Tl8Ce12Zn8O36 | 15.164 | 21 | −217817.70595 | 9.3790 10.3690 | −0.277 | 0.0015 |
| Our DFT code | r2scan+rvv10 | 500 | Tl8Ce12Zn8O36 | 15.434 | 21 | −217817.35098 | 9.0713 10.1181 | −1.042 | 0.0012 |
| Our DFT code | r2scan+rvv10 | 500 | Tl8Ce12Zn8O36 | 15.433 | 10 | −217817.35139 | 9.0431 10.1205 | −1.033 | 0.0017 |
| Our DFT code | r2scan+rvv10 | 500 | Tl8Ce12Zn8O36 | 15.775 | 10 | −217816.55356 | 8.7443 9.8743 | −0.507 | 0.0080 |
| Our DFT code | r2scan+rvv10 | 500 | Tl8Ce12Zn8O36 | 15.874 | 10 | −217816.57316 | 8.6488 9.7684 | −1.006 | 0.0097 |
| Our DFT code | r2scan+rvv10 | 500 | Tl8Ce12Zn8O36 | 15.892 | 10 | −217816.57359 | 8.6237 9.7542 | −1.093 | 0.0087 |
| Our DFT code | r2scan+rvv10 | 500 | Tl8Ce12Zn8O36 | 16.340 | 10 | −217815.80447 | 8.1138 9.4172 | −1.075 | 0.0075 |
| Our DFT code | r2scan+rvv10 | 500 | Tl8Ce12Zn8O36 | 16.341 | 10 | −217815.80617 | 8.1116 9.4150 | −1.077 | 0.0059 |
| Our DFT code | r2scan+rvv10 | 500 | Tl8Ce12Zn8O36 | 16.342 | 10 | −217815.80657 | 8.1108 9.4137 | −1.086 | 0.0099 |
| Our DFT code | r2scan+rvv10 | 500 | Tl8Ce12Zn8O36 | 16.779 | 10 | −217815.49460 | 7.7367 9.1281 | −0.244 | 0.0053 |
| Our DFT code | r2scan+rvv10 | 500 | Tl8Ce12Zn8O36 | 16.765 | 10 | −217815.55721 | 7.7371 9.1290 | −0.659 | 0.0049 |
| Our DFT code | r2scan+rvv10 | 500 | Tl8Ce12Zn8O36 | 16.663 | 10 | −217815.71822 | 7.7888 9.1807 | −1.227 | 0.0100 |
| Our DFT code | r2scan+rvv10 | 500 | Tl8Ce12Zn8O36 | 16.483 | 10 | −217815.88829 | 7.9444 9.3030 | −1.363 | 0.0111 |
| Our DFT code | r2scan+rvv10 | 500 | Tl8Ce12Zn8O36 | 16.275 | 10 | −217816.09907 | 8.1291 9.4443 | −1.511 | 0.0112 |
| Our DFT code | r2scan+rvv10 | 500 | Tl8Ce12Zn8O36 | 16.052 | 10 | −217816.30103 | 8.3465 9.6141 | −1.496 | 0.0089 |
| Our DFT code | r2scan+rvv10 | 500 | Tl8Ce12Zn8O36 | 15.724 | 10 | −217816.59663 | 8.7624 9.9139 | −1.373 | 0.0087 |
| Our DFT code | r2scan+rvv10 | 500 | Tl8Ce12Zn8O36 | 15.405 | 10 | −217817.04165 | 9.1641 10.1823 | −0.857 | 0.0039 |
| Our DFT code | r2scan+rvv10 | 500 | Tl8Ce12Zn8O36 | 15.083 | 10 | −217817.43247 | 9.5554 10.4634 | 0.313 | 0.0063 |
| Our DFT code | r2scan+rvv10 | 500 | Tl8Ce12Zn8O36 | 15.083 | 21 | −217817.43235 | 9.5864 10.4634 | 0.313 | 0.0063 |
| Our DFT code | r2scan+rvv10 | 500 | Tl8Ce12Zn8O36 | 14.789 | 21 | −217817.44643 | 9.8823 10.7656 | 2.150 | 0.0035 |
| Our DFT code | r2scan+rvv10 | 500 | Tl8Ce12Zn8O36 | 14.951 | 21 | −217817.60214 | 9.6709 10.6080 | 1.130 | 0.0052 |
| Our DFT code | r2scan+rvv10 | 500 | Tl8Ce12Zn8O36 | 14.987 | 21 | −217817.64540 | 9.6258 10.5680 | 0.855 | 0.0097 |
| Our DFT code | r2scan+rvv10 | 500 | Tl8Ce12Zn8O36 | 15.084 | 21 | −217817.72253 | 9.4914 10.4513 | 0.095 | 0.0086 |
| Our DFT code | r2scan+rvv10 | 500 | Tl8Ce12Zn8O36 | 15.664 | 10 | −217816.94958 | 8.8448 9.9401 | −1.021 | 0.0109 |
| Our DFT code | r2scan+rvv10 | 500 | Tl8Ce12Zn8O36 | 15.669 | 10 | −217816.94993 | 8.8332 9.9363 | −1.041 | 0.0069 |
| Our DFT code | r2scan+rvv10 | 500 | Tl8Ce12Zn8O36 | 15.781 | 10 | −217816.76339 | 8.7303 9.8458 | −1.057 | 0.0085 |
| Our DFT code | r2scan+rvv10 | 500 | Tl8Ce12Zn8O36 | 15.784 | 10 | −217816.76328 | 8.7301 9.8433 | −1.041 | 0.0106 |
